# Phonons of S637 in DFT: MgCu2Se3O8

Calculated with VASP (r²SCAN+rVV10) and phonopy.

## The displacements

| Run | Atom | Displacement (Å) | Energy above the undisplaced cell (meV) | Restoring force over displacement (eV/Å²) | Electronic steps |
| --- | --- | --- | --- | --- | --- |
| 1 | O 1 | 0.0151 0.0054 −0.0119 | 1.26 | 6.115 | 12 |
| 2 | O 1 | 0.0025 0.0160 0.0118 | 1.46 | 7.023 | 12 |
| 3 | O 1 | 0.0025 −0.0160 0.0118 | 3.13 | 16.393 | 12 |
| 4 | O 7 | 0.0151 0.0054 −0.0119 | 1.22 | 6.099 | 13 |
| 5 | O 7 | 0.0025 0.0160 0.0118 | 2.29 | 11.278 | 13 |
| 6 | O 7 | 0.0025 −0.0160 0.0118 | 3.99 | 19.194 | 13 |
| 7 | O 13 | 0.0151 0.0054 −0.0119 | 4.96 | 25.350 | 12 |
| 8 | O 13 | 0.0025 0.0160 0.0118 | 1.59 | 8.251 | 12 |
| 9 | O 13 | 0.0025 −0.0160 0.0118 | 1.22 | 6.336 | 13 |
| 10 | O 19 | 0.0151 0.0054 −0.0119 | 2.10 | 10.463 | 12 |
| 11 | O 19 | 0.0025 0.0160 0.0118 | 4.47 | 22.230 | 12 |
| 12 | O 19 | 0.0025 −0.0160 0.0118 | 1.91 | 9.643 | 12 |
| 13 | O 25 | 0.0151 0.0054 −0.0119 | 2.30 | 11.533 | 13 |
| 14 | O 25 | 0.0025 0.0160 0.0118 | 4.13 | 21.430 | 13 |
| 15 | O 25 | 0.0025 −0.0160 0.0118 | 2.28 | 11.569 | 13 |
| 16 | O 31 | 0.0151 0.0054 −0.0119 | 4.79 | 23.479 | 12 |
| 17 | O 31 | 0.0025 0.0160 0.0118 | 1.31 | 6.247 | 13 |
| 18 | O 31 | 0.0025 −0.0160 0.0118 | 1.66 | 7.947 | 12 |
| 19 | O 37 | 0.0151 0.0054 −0.0119 | 1.18 | 5.971 | 12 |
| 20 | O 37 | 0.0025 0.0160 0.0118 | 1.98 | 9.827 | 12 |
| 21 | O 37 | 0.0025 −0.0160 0.0118 | 4.86 | 24.533 | 12 |
| 22 | O 43 | 0.0151 0.0054 −0.0119 | 2.63 | 13.078 | 12 |
| 23 | O 43 | 0.0025 0.0160 0.0118 | 3.59 | 17.254 | 12 |
| 24 | O 43 | 0.0025 −0.0160 0.0118 | 1.39 | 7.293 | 12 |
| 25 | Mg 49 | 0.0151 0.0054 −0.0119 | 1.74 | 8.709 | 13 |
| 26 | Mg 49 | 0.0025 0.0160 0.0118 | 1.73 | 8.616 | 12 |
| 27 | Mg 49 | 0.0025 −0.0160 0.0118 | 1.71 | 8.572 | 12 |
| 28 | Cu 55 | 0.0151 0.0054 −0.0119 | 0.63 | 3.486 | 12 |
| 29 | Cu 55 | 0.0025 0.0160 0.0118 | 1.35 | 6.365 | 13 |
| 30 | Cu 55 | 0.0025 −0.0160 0.0118 | 0.77 | 3.581 | 13 |
| 31 | Cu 61 | 0.0151 0.0054 −0.0119 | 0.84 | 3.817 | 12 |
| 32 | Cu 61 | 0.0025 0.0160 0.0118 | 0.69 | 3.626 | 12 |
| 33 | Cu 61 | 0.0025 −0.0160 0.0118 | 1.26 | 6.590 | 13 |
| 34 | Se 67 | 0.0151 0.0054 −0.0119 | 6.26 | 31.075 | 13 |
| 35 | Se 67 | 0.0025 0.0160 0.0118 | 6.42 | 32.551 | 12 |
| 36 | Se 67 | 0.0025 −0.0160 0.0118 | 6.35 | 31.717 | 12 |
| 37 | Se 73 | 0.0151 0.0054 −0.0119 | 6.49 | 32.927 | 12 |
| 38 | Se 73 | 0.0025 0.0160 0.0118 | 5.82 | 29.129 | 13 |
| 39 | Se 73 | 0.0025 −0.0160 0.0118 | 6.11 | 30.070 | 12 |
| 40 | Se 79 | 0.0151 0.0054 −0.0119 | 4.19 | 20.871 | 13 |
| 41 | Se 79 | 0.0025 0.0160 0.0118 | 5.07 | 25.414 | 13 |
| 42 | Se 79 | 0.0025 −0.0160 0.0118 | 5.29 | 26.397 | 12 |
| 43 | O 1 | −0.0151 −0.0054 0.0119 | 1.16 | 5.991 | 12 |
| 44 | O 1 | −0.0025 −0.0160 −0.0118 | 1.39 | 7.266 | 12 |
| 45 | O 1 | −0.0025 0.0160 −0.0118 | 3.60 | 17.247 | 12 |
| 46 | O 7 | −0.0151 −0.0054 0.0119 | 1.26 | 6.271 | 13 |
| 47 | O 7 | −0.0025 −0.0160 −0.0118 | 2.28 | 11.582 | 13 |
| 48 | O 7 | −0.0025 0.0160 −0.0118 | 4.12 | 21.405 | 13 |
| 49 | O 13 | −0.0151 −0.0054 0.0119 | 4.65 | 22.780 | 12 |
| 50 | O 13 | −0.0025 −0.0160 −0.0118 | 1.65 | 7.958 | 12 |
| 51 | O 13 | −0.0025 0.0160 −0.0118 | 1.30 | 6.273 | 12 |
| 52 | O 19 | −0.0151 −0.0054 0.0119 | 2.03 | 10.171 | 13 |
| 53 | O 19 | −0.0025 −0.0160 −0.0118 | 4.87 | 24.527 | 12 |
| 54 | O 19 | −0.0025 0.0160 −0.0118 | 1.98 | 9.821 | 12 |
| 55 | O 25 | −0.0151 −0.0054 0.0119 | 2.34 | 11.658 | 12 |
| 56 | O 25 | −0.0025 −0.0160 −0.0118 | 4.00 | 19.242 | 12 |
| 57 | O 25 | −0.0025 0.0160 −0.0118 | 2.29 | 11.293 | 13 |
| 58 | O 31 | −0.0151 −0.0054 0.0119 | 5.13 | 26.172 | 12 |
| 59 | O 31 | −0.0025 −0.0160 −0.0118 | 1.22 | 6.369 | 13 |
| 60 | O 31 | −0.0025 0.0160 −0.0118 | 1.58 | 8.262 | 12 |
| 61 | O 37 | −0.0151 −0.0054 0.0119 | 1.22 | 5.978 | 13 |
| 62 | O 37 | −0.0025 −0.0160 −0.0118 | 1.91 | 9.625 | 12 |
| 63 | O 37 | −0.0025 0.0160 −0.0118 | 4.48 | 22.215 | 12 |
| 64 | O 43 | −0.0151 −0.0054 0.0119 | 2.46 | 12.338 | 13 |
| 65 | O 43 | −0.0025 −0.0160 −0.0118 | 3.14 | 16.391 | 13 |
| 66 | O 43 | −0.0025 0.0160 −0.0118 | 1.47 | 6.986 | 12 |
| 67 | Mg 49 | −0.0151 −0.0054 0.0119 | 1.73 | 8.645 | 13 |
| 68 | Mg 49 | −0.0025 −0.0160 −0.0118 | 1.71 | 8.592 | 13 |
| 69 | Mg 49 | −0.0025 0.0160 −0.0118 | 1.73 | 8.592 | 13 |
| 70 | Cu 55 | −0.0151 −0.0054 0.0119 | 0.77 | 3.525 | 13 |
| 71 | Cu 55 | −0.0025 −0.0160 −0.0118 | 1.27 | 6.673 | 13 |
| 72 | Cu 55 | −0.0025 0.0160 −0.0118 | 0.68 | 3.652 | 12 |
| 73 | Cu 61 | −0.0151 −0.0054 0.0119 | 0.73 | 4.012 | 13 |
| 74 | Cu 61 | −0.0025 −0.0160 −0.0118 | 0.76 | 3.588 | 13 |
| 75 | Cu 61 | −0.0025 0.0160 −0.0118 | 1.34 | 6.382 | 12 |
| 76 | Se 67 | −0.0151 −0.0054 0.0119 | 6.71 | 33.823 | 12 |
| 77 | Se 67 | −0.0025 −0.0160 −0.0118 | 6.10 | 30.067 | 13 |
| 78 | Se 67 | −0.0025 0.0160 −0.0118 | 5.81 | 29.124 | 13 |
| 79 | Se 73 | −0.0151 −0.0054 0.0119 | 6.09 | 30.014 | 12 |
| 80 | Se 73 | −0.0025 −0.0160 −0.0118 | 6.35 | 31.729 | 13 |
| 81 | Se 73 | −0.0025 0.0160 −0.0118 | 6.42 | 32.560 | 12 |
| 82 | Se 79 | −0.0151 −0.0054 0.0119 | 4.33 | 21.722 | 12 |
| 83 | Se 79 | −0.0025 −0.0160 −0.0118 | 5.30 | 26.437 | 12 |
| 84 | Se 79 | −0.0025 0.0160 −0.0118 | 5.06 | 25.371 | 13 |

## The run that the report quotes

```
DAV:   6    -0.771452415471E+03    0.58284E-03   -0.13950E-02  7072   0.715E-01    0.244E-01
DAV:   7    -0.771452625471E+03   -0.21000E-03   -0.52695E-03  7520   0.486E-01    0.150E-01
DAV:   8    -0.771452734417E+03   -0.10895E-03   -0.19862E-03  6616   0.240E-01    0.902E-02
DAV:   9    -0.771452834081E+03   -0.99664E-04   -0.10383E-03  9184   0.997E-02    0.402E-02
DAV:  10    -0.771452846509E+03   -0.12429E-04   -0.51800E-05  5888   0.371E-02    0.213E-02
DAV:  11    -0.771452853190E+03   -0.66806E-05   -0.18650E-05  4912   0.246E-02    0.105E-02
DAV:  12    -0.771452855563E+03   -0.23727E-05   -0.82869E-06  4224   0.162E-02
   1 F= -.77145286E+03 E0= -.77145286E+03  d E =-.216727E-27
```

```
  FREE ENERGIE OF THE ION-ELECTRON SYSTEM (eV)
  ---------------------------------------------------
  free  energy   TOTEN  =      -771.45285556 eV

  energy  without entropy=     -771.45285556  energy(sigma->0) =     -771.45285556
 POSITION                                       TOTAL-FORCE (eV/Angst)
 -----------------------------------------------------------------------------------
      4.36035      0.13671      3.46992         0.005897     -0.007902      0.000910
      7.72259      5.86956     -2.88473         0.000809     -0.001546      0.006253
      9.08866      3.00314      3.43773         0.000458      0.000845      0.006742
      4.36035      5.86956      3.46992         0.005921     -0.007714      0.004221
      4.36035     -5.59615      3.46992         0.004224     -0.007474      0.003504
      7.72259      0.13671     -2.88473        -0.001077     -0.003958      0.001501
      3.81679      1.44229      1.06971         0.006352     -0.005840     -0.003053
      8.54510     -1.42414      1.03752        -0.022806     -0.060122      0.081490
      8.54510      4.30872      1.03752        -0.004744      0.004751     -0.002919
      5.18286     -1.42414      7.39217        -0.001200      0.001406     -0.003182
      5.18286      4.30872      7.39217        -0.001511      0.003913     -0.006924
      8.54510     10.04158      1.03752        -0.003262      0.002061     -0.004807
      6.37414      0.05265      1.24892        -0.350677     -0.004967      0.282508
      1.64583      2.91908      1.28111         0.003116     -0.000047      0.005624
      3.01189      0.05265      7.60357         0.005761      0.002810      0.004982
      6.37414      5.78551      1.24892         0.002440      0.000983      0.004446
      7.74021      2.91908      7.57138         0.002909      0.001450      0.003886
      3.01189      5.78551      7.60357         0.006144      0.002238      0.003338
      4.00245     -1.65121      1.20360         0.010174      0.009141      0.006010
      8.73076     -4.51764      1.17141         0.001746      0.002394      0.004688
      8.73076      1.21522      1.17141        -0.093918     -0.089867     -0.003972
      4.00245      4.08164      1.20360         0.001148     -0.001870      0.004113
      5.36852      1.21522      7.52606         0.002388      0.001958      0.003540
      8.73076      6.94807      1.17141         0.000993      0.001470      0.003880
      7.00590     -1.42414      5.18837         0.003686      0.001173     -0.001325
      2.27759      1.44229      5.22056         0.004030      0.003069      0.002083
      2.27759      7.17515      5.22056         0.002731      0.001900      0.004692
      7.00590      4.30872      5.18837         0.001308      0.004757      0.007891
      5.63983      1.44229     -1.13409        -0.004500     -0.005377      0.015658
      2.27759     -4.29056      5.22056         0.006184     -0.003822      0.001323
      4.44856     -2.81378      5.00916         0.003566     -0.000270     -0.007230
      7.81080      2.91908     -1.34549        -0.011456      0.006921     -0.004341
      9.17687      0.05265      4.97697        -0.003832      0.002422     -0.006568
      4.44856      2.91908      5.00916        -0.002102      0.001002     -0.005095
      3.08249      0.05265     -1.31330        -0.000108      0.000569     -0.003293
      7.81080     -2.81378     -1.34549        -0.007056     -0.002006     -0.001275
      5.45417      4.08165     -1.26798        -0.002208      0.000221     -0.002925
      2.09193     -1.65121      5.08667         0.007776     -0.004258     -0.002975
      2.09193      4.08165      5.08667        -0.001071      0.000769     -0.004438
      6.82024      1.21522      5.05448         0.000569     -0.000994     -0.003699
      5.45417     -1.65121     -1.26798        -0.004789      0.005555      0.001711
      2.09193     -7.38406      5.08667        -0.000895     -0.000011     -0.003702
      6.46234     -2.72973      2.78816        -0.005518     -0.004651     -0.007055
      1.73403      0.13670      2.82035        -0.001042     -0.005055     -0.003661
      3.10010     -2.72973      9.14281         0.001009     -0.006432     -0.000694
      6.46234      3.00313      2.78816        -0.007457     -0.013186     -0.003731
      6.46234      8.73599      2.78816        -0.004564     -0.008098     -0.002836
      3.10010      3.00313      9.14281        -0.003296     -0.007845     -0.003253
      4.72831     -0.07735     -0.03219        -0.041957     -0.000165     -0.024116
      1.36607     -5.81020      6.32246         0.001266      0.003283     -0.005953
      1.36607     -0.07735      6.32246        -0.011340     -0.026835      0.002510
      4.72831      5.65551     -0.03219        -0.002715      0.000171     -0.000689
      6.09438      2.78908      6.29027        -0.000915     -0.000903      0.001239
      1.36607      5.65551      6.32246         0.000102     -0.000051      0.000348
      1.66059     -1.93889      3.12348         0.000597     -0.002411      0.000268
      6.38890     -4.80532      3.09129         0.000671     -0.001875     -0.004631
      6.38890      0.92754      3.09129        -0.005365      0.017951      0.035218
      1.66059      3.79397      3.12348         0.001718     -0.000401     -0.005432
      3.02666      0.92754      9.44594         0.001300     -0.001701     -0.005842
      6.38890      6.66039      3.09129         0.000781     -0.000514     -0.006365
      4.43379     -1.93889      3.16679        -0.006195     -0.002818      0.008910
      7.79603      3.79396     -3.18786        -0.002628     -0.003057      0.005388
      9.16210      0.92754      3.13460        -0.002843     -0.001987     -0.006229
      4.43379      3.79396      3.16679        -0.001675     -0.000105      0.005821
      5.79985      0.92754      9.48925        -0.002353     -0.001262      0.003664
      9.16210      6.66039      3.13460        -0.001990      0.000285      0.005651
      7.82548     -0.00178      0.35909         0.519361      0.183656     -0.396645
      3.11229      2.87001      0.37934        -0.003878      0.010117     -0.008127
      4.47836      0.00358      6.70180        -0.004930      0.001529     -0.003551
      7.84061      5.73644      0.34715        -0.000065      0.001065     -0.003506
      9.20667      2.87001      6.66961        -0.001162      0.001718     -0.004906
      4.47836      5.73644      6.70180        -0.006217     -0.003305     -0.007298
      2.98209     -2.86284      5.91093        -0.031535      0.015779      0.004612
      6.34433      2.87001     -0.44372         0.017098      0.010004     -0.005083
      7.71040      0.00358      5.87874         0.001625      0.004969      0.005739
      2.98209      2.87001      5.91093         0.000662      0.002161      0.004561
      1.61602      0.00358     -0.41153        -0.000747      0.002743      0.004369
      6.34433     -2.86284     -0.44372         0.006776     -0.010774     -0.008837
      7.77550     -1.73316      3.11295         0.016013     -0.018209      0.028142
      3.04719      1.13327      3.14514        -0.005864      0.003715      0.004794
      3.04719      6.86613      3.14514        -0.002686      0.003085     -0.002916
      7.77550      3.99970      3.11295         0.009713      0.000458     -0.003931
      6.40944      1.13327     -3.20952         0.010353     -0.002807      0.002281
      3.04719     -4.59959      3.14514        -0.003231      0.006025      0.008500
 -----------------------------------------------------------------------------------
    total drift:                               -0.001260     -0.006628     -0.004053
```

## Frequencies at the wave vectors that the supercell holds, in THz

(−0.000, −0.333, −0.333): 1.88 2.09 2.30 2.51 2.67 2.84 3.08 3.58 3.73 3.96 4.12 4.49 4.57 4.98 5.36 5.76 6.43 6.97 7.14 7.64 7.92 8.31 8.74 9.04 9.30 9.87 10.48 11.31 11.67 11.94 12.71 13.16 14.90 15.66 19.94 20.70 20.98 21.93 22.45 22.73 23.03 23.34

(0.500, 0.500, 0.000): 1.94 2.12 2.35 2.73 2.78 2.86 2.99 3.07 3.22 3.78 4.09 4.88 4.97 5.12 5.37 5.99 6.84 7.10 7.39 7.55 7.89 8.50 8.96 9.00 9.57 9.94 10.32 10.92 12.05 12.13 12.63 12.72 14.46 15.56 19.98 20.54 21.50 21.59 22.75 22.81 22.82 23.64

(0.500, −0.167, 0.333): 2.05 2.10 2.28 2.50 2.70 2.84 3.21 3.48 3.67 4.00 4.08 4.48 4.85 5.11 5.14 5.76 6.10 6.89 7.15 7.79 8.00 8.25 8.71 8.84 9.43 9.80 10.35 11.41 11.64 11.96 12.75 13.27 14.73 15.56 20.04 20.69 21.05 22.31 22.58 22.74 22.96 23.24

Further known sources of error: the phonons' missing dipole–dipole term.
